# Ordering by a cluster expansion and Monte Carlo: NaLi6Cr8CuO28

DFT here is VASP in r²SCAN+rVV10.

## The cells

The lattice of NaLi6Cr8CuO28 (F2), in its primitive cell (Å, degrees and fractional coordinates), with the shared sites' fillings Li 0.75, Na 0.125, Cu 0.125
P-1; a 5.227, b 5.776, c 9.296, α 98.8, β 95.7, γ 98.4
Li/Na/Cu 0.266 0.128 0.020
Li/Na/Cu 0.745 0.816 0.465
Li/Na/Cu 0.734 0.872 0.980
Cr 0.285 0.721 0.699
Cr 0.151 0.682 0.218
Cr 0.849 0.318 0.782
Cr 0.715 0.279 0.301
O 0.633 0.140 0.132
O 0.894 0.131 0.394
O 0.235 0.467 0.111
O 0.389 0.803 0.343
O 0.879 0.573 0.308
O 0.456 0.309 0.377
O 0.106 0.869 0.606
O 0.765 0.533 0.889
O 0.068 0.882 0.124
O 0.367 0.860 0.868
Li/Na/Cu 0.255 0.184 0.535
O 0.932 0.118 0.876
O 0.544 0.691 0.623
O 0.611 0.197 0.657
O 0.121 0.427 0.692

The last line of VASP's OSZICAR on the fine mesh, in eV for the primitive cell
F2-1, 44 atoms: 1 F= -.41671405E+03 E0= -.41671405E+03  d E =-.760258E-17
O2, 44 atoms: 1 F= -.41670915E+03 E0= -.41670915E+03  d E =-.915584E-17
O3, 44 atoms: 1 F= -.41670410E+03 E0= -.41670410E+03  d E =-.105648E-61
O4, 44 atoms: 1 F= -.41669697E+03 E0= -.41669697E+03  d E =-.121071E-29
O5, 44 atoms: 1 F= -.41669657E+03 E0= -.41669657E+03  d E =-.181935E-51
O6, 44 atoms: 1 F= -.41669638E+03 E0= -.41669638E+03  d E =-.841015E-22
F2-3, 44 atoms: 1 F= -.41669341E+03 E0= -.41669341E+03  d E =-.809166E-19
O8, 44 atoms: 1 F= -.41669110E+03 E0= -.41669110E+03  d E =-.261582E-65
O9, 44 atoms: 1 F= -.41668661E+03 E0= -.41668661E+03  d E =-.443567E-17
O10, 44 atoms: 1 F= -.41666751E+03 E0= -.41666751E+03  d E =-.130612E-14
F2-5, 44 atoms: 1 F= -.41660926E+03 E0= -.41660926E+03  d E =-.197573E-11
O12, 44 atoms: 1 F= -.41658499E+03 E0= -.41658499E+03  d E =-.829483E-11
F2-7, 44 atoms: 1 F= -.41657979E+03 E0= -.41657979E+03  d E =-.138798E-64
O14, 44 atoms: 1 F= -.41657031E+03 E0= -.41657031E+03  d E =-.140514E-14
O15, 44 atoms: 1 F= -.41656740E+03 E0= -.41656740E+03  d E =-.132960E-14
O16, 44 atoms: 1 F= -.41653209E+03 E0= -.41653209E+03  d E =-.414115E-41
O17, 44 atoms: 1 F= -.41652823E+03 E0= -.41652823E+03  d E =-.598659E-47
O18, 44 atoms: 1 F= -.41652612E+03 E0= -.41652612E+03  d E =-.105393E-55
O19, 44 atoms: 1 F= -.41652505E+03 E0= -.41652505E+03  d E =-.274697E-46
O20, 44 atoms: 1 F= -.41651021E+03 E0= -.41651021E+03  d E =-.102929E-39
O21, 44 atoms: 1 F= -.41649669E+03 E0= -.41649669E+03  d E =-.292935E-51

Orderings in DFT, in meV per atom from the lowest. Those without an earlier name are named O with their rank
| Ordering | Atoms | Space group | Volume (Å³/atom) | Gap in r²SCAN+rVV10 (eV) | DFT | Predicted with it left out |
| --- | --- | --- | --- | --- | --- | --- |
| F2-1 | 44 | P1 | 12.09 | 0.824 | 0.00 | 0.15 |
| O2 | 44 | P1 | 12.11 | 0.835 | 0.11 | 0.24 |
| O3 | 44 | P1 | 12.10 | 0.841 | 0.23 | 0.32 |
| O4 | 44 | P1 | 12.13 | 0.811 | 0.39 | 0.83 |
| O5 | 44 | P1 | 12.14 | 0.828 | 0.40 | 0.63 |
| O6 | 44 | P1 | 12.07 | 0.810 | 0.40 | 0.90 |
| F2-3 | 44 | P1 | 12.08 | 0.874 | 0.47 | 0.19 |
| O8 | 44 | P1 | 12.10 | 0.848 | 0.52 | 0.61 |
| O9 | 44 | P1 | 12.11 | 0.843 | 0.62 | 0.51 |
| O10 | 44 | P1 | 12.05 | 0.807 | 1.06 | 0.51 |
| F2-5 | 44 | P1 | 12.11 | 0.822 | 2.38 | 2.34 |
| O12 | 44 | P1 | 12.09 | 0.810 | 2.93 | 2.50 |
| F2-7 | 44 | P1 | 12.12 | 0.840 | 3.05 | 3.32 |
| O14 | 44 | P1 | 12.00 | 0.834 | 3.27 | 2.55 |
| O15 | 44 | P1 | 12.13 | 0.846 | 3.33 | 2.46 |
| O16 | 44 | P1 | 12.02 | 0.807 | 4.14 | 4.65 |
| O17 | 44 | P1 | 12.08 | 0.745 | 4.22 | 4.75 |
| O18 | 44 | P1 | 12.01 | 0.815 | 4.27 | 4.42 |
| O19 | 44 | P1 | 12.06 | 0.883 | 4.30 | 4.04 |
| O20 | 44 | P1 | 12.01 | 0.808 | 4.63 | 3.43 |
| O21 | 44 | P1 | 12.06 | 0.823 | 4.94 | 5.36 |

## The lowest new orderings as DFT relaxed them

O2: a 7.187, b 8.182, c 9.983, α 67.2, β 79.9, γ 85.8
Li 0.683 0.423 0.023
Na 0.047 0.310 0.474
Cu 0.807 0.079 0.979
Cr 0.637 0.370 0.703
Cr 0.804 0.674 0.216
Cr 0.695 0.840 0.779
Cr 0.854 0.127 0.295
O 0.807 0.183 0.128
O 0.825 0.916 0.388
O 0.788 0.558 0.121
O 0.913 0.567 0.352
O 0.085 0.190 0.289
O 0.718 0.234 0.377
O 0.671 0.580 0.610
O 0.703 0.949 0.883
O 0.917 0.859 0.109
O 0.682 0.310 0.871
Li 0.466 0.184 0.519
O 0.591 0.652 0.876
O 0.771 0.258 0.625
O 0.582 0.952 0.646
O 0.409 0.307 0.704
Li 0.187 0.914 0.019
Li 0.548 0.817 0.482
Li 0.322 0.579 0.978
Cr 0.159 0.858 0.702
Cr 0.319 0.155 0.213
Cr 0.177 0.342 0.785
Cr 0.355 0.638 0.298
O 0.313 0.682 0.134
O 0.352 0.427 0.392
O 0.319 0.050 0.107
O 0.430 0.044 0.348
O 0.575 0.726 0.292
O 0.202 0.736 0.379
O 0.197 0.067 0.609
O 0.184 0.440 0.895
O 0.420 0.345 0.121
O 0.191 0.806 0.870
Li 0.947 0.681 0.513
O 0.078 0.149 0.876
O 0.301 0.747 0.627
O 0.061 0.457 0.654
O 0.927 0.803 0.697
Energy 0.11 meV per atom.

O3: a 7.185, b 8.181, c 9.340, α 87.1, β 76.6, γ 85.9
Li 0.309 0.570 0.021
Na 0.717 0.452 0.476
Li 0.696 0.433 0.979
Cr 0.011 0.278 0.705
Cr 0.090 0.218 0.213
Cr 0.913 0.774 0.778
Cr 0.997 0.725 0.296
O 0.124 0.749 0.130
O 0.981 0.890 0.388
O 0.154 0.379 0.116
O 0.914 0.261 0.349
O 0.767 0.667 0.293
O 0.090 0.576 0.378
O 0.026 0.115 0.609
O 0.850 0.615 0.879
O 0.025 0.085 0.113
O 0.882 0.248 0.872
Li 0.275 0.562 0.516
O 0.969 0.911 0.881
O 0.915 0.428 0.629
O 0.095 0.730 0.645
O 0.240 0.341 0.707
Cu 0.799 0.067 0.015
Li 0.208 0.940 0.485
Li 0.197 0.928 0.975
Cr 0.491 0.792 0.701
Cr 0.572 0.740 0.215
Cr 0.432 0.266 0.785
Cr 0.497 0.211 0.299
O 0.629 0.246 0.133
O 0.455 0.378 0.390
O 0.629 0.901 0.109
O 0.393 0.781 0.349
O 0.280 0.129 0.290
O 0.606 0.075 0.382
O 0.500 0.630 0.607
O 0.373 0.111 0.893
O 0.523 0.595 0.120
O 0.378 0.756 0.870
Li 0.796 0.061 0.515
O 0.488 0.411 0.876
O 0.383 0.939 0.629
O 0.612 0.217 0.653
O 0.723 0.855 0.695
Energy 0.23 meV per atom.

## Every temperature

Canonical Monte Carlo (mchammer), cooling 16 boxes of 12×6×6 cells with 1728 shared sites, for about 91 kept sweeps at each temperature. Energies are from the lowest ordering in DFT, and ± is the standard error over the boxes. Vibrations are left out. The random limit has 3.22 meV per atom (its height over that ordering's fitted energy varies by ± 0.19 over refits), and an entropy of 0.1337 k per atom, from which the rest is integrated. Its error grows on cooling, and can take it below zero
| T (K) | Energy (meV/atom) | Heat capacity (k per shared site) | Entropy (k/atom) | Free energy (meV/atom) |
| --- | --- | --- | --- | --- |
| 40000 | 3.16 ± 0.00 | 0.000 ± 0.000 | 0.1337 | −457.84 |
| 16000 | 3.11 ± 0.00 | 0.000 ± 0.000 | 0.1337 | −181.26 |
| 9000 | 3.04 ± 0.00 | 0.001 ± 0.000 | 0.1336 | −100.61 |
| 6000 | 2.97 ± 0.00 | 0.002 ± 0.000 | 0.1335 | −66.07 |
| 4000 | 2.87 ± 0.00 | 0.005 ± 0.000 | 0.1333 | −43.07 |
| 3000 | 2.77 ± 0.00 | 0.008 ± 0.000 | 0.1330 | −31.60 |
| 2400 | 2.67 ± 0.00 | 0.013 ± 0.001 | 0.1325 | −24.74 |
| 2000 | 2.57 ± 0.00 | 0.019 ± 0.001 | 0.1320 | −20.18 |
| 1700 | 2.47 ± 0.00 | 0.024 ± 0.001 | 0.1314 | −16.77 |
| 1450 | 2.36 ± 0.00 | 0.029 ± 0.001 | 0.1305 | −13.95 |
| 1200 | 2.20 ± 0.00 | 0.044 ± 0.002 | 0.1291 | −11.15 |
| 1050 | 2.08 ± 0.00 | 0.059 ± 0.003 | 0.1279 | −9.49 |
| 900 | 1.93 ± 0.00 | 0.074 ± 0.004 | 0.1261 | −7.85 |
| 780 | 1.78 ± 0.00 | 0.087 ± 0.003 | 0.1239 | −6.55 |
| 680 | 1.62 ± 0.00 | 0.109 ± 0.004 | 0.1215 | −5.50 |
| 600 | 1.48 ± 0.00 | 0.122 ± 0.004 | 0.1188 | −4.67 |
| 520 | 1.31 ± 0.00 | 0.153 ± 0.006 | 0.1152 | −3.86 |
| 450 | 1.14 ± 0.00 | 0.166 ± 0.006 | 0.1112 | −3.17 |
| 390 | 0.98 ± 0.00 | 0.164 ± 0.007 | 0.1067 | −2.61 |
| 340 | 0.84 ± 0.00 | 0.174 ± 0.008 | 0.1024 | −2.16 |
| 300 | 0.73 ± 0.00 | 0.182 ± 0.010 | 0.0983 | −1.81 |
| 260 | 0.62 ± 0.00 | 0.149 ± 0.007 | 0.0938 | −1.48 |
| 225 | 0.53 ± 0.00 | 0.159 ± 0.007 | 0.0893 | −1.20 |
| 195 | 0.45 ± 0.00 | 0.165 ± 0.009 | 0.0850 | −0.98 |
| 170 | 0.38 ± 0.00 | 0.166 ± 0.008 | 0.0809 | −0.80 |
| 145 | 0.32 ± 0.00 | 0.178 ± 0.010 | 0.0757 | −0.63 |
| 125 | 0.25 ± 0.00 | 0.195 ± 0.008 | 0.0700 | −0.50 |
| 114 | 0.21 ± 0.00 | 0.235 ± 0.017 | 0.0659 | −0.44 |
| 110 | 0.19 ± 0.00 | 0.241 ± 0.018 | 0.0639 | −0.42 |
| 105 | 0.17 ± 0.00 | 0.275 ± 0.018 | 0.0616 | −0.39 |
| 101 | 0.15 ± 0.00 | 0.251 ± 0.011 | 0.0601 | −0.37 |
| 97 | 0.14 ± 0.00 | 0.228 ± 0.011 | 0.0583 | −0.35 |
| 92 | 0.11 ± 0.00 | 0.207 ± 0.010 | 0.0554 | −0.33 |
| 90 | 0.11 ± 0.00 | 0.197 ± 0.007 | 0.0546 | −0.32 |
| 88 | 0.10 ± 0.00 | 0.198 ± 0.008 | 0.0537 | −0.31 |
| 83 | 0.08 ± 0.00 | 0.194 ± 0.014 | 0.0513 | −0.28 |
| 79 | 0.07 ± 0.00 | 0.159 ± 0.006 | 0.0496 | −0.27 |
| 75 | 0.06 ± 0.00 | 0.155 ± 0.009 | 0.0480 | −0.25 |
| 70 | 0.05 ± 0.00 | 0.145 ± 0.010 | 0.0460 | −0.23 |
| 62 | 0.03 ± 0.00 | 0.123 ± 0.009 | 0.0425 | −0.20 |
| 50 | 0.00 ± 0.00 | 0.104 ± 0.009 | 0.0372 | −0.16 |
| 40 | −0.01 ± 0.00 | 0.103 ± 0.011 | 0.0327 | −0.13 |

Order of Li/Na/Cu in those boxes. α is the Warren–Cowley parameter of a shell, with its number of neighbours: negative where unlike neighbours are commoner than by chance. The strongest wave's share of the occupations' variance, and the correlation beyond a quarter of the box along each axis (a root mean square), are near 0 without long-range order. Both leave out the order that comes from each element's preference for kinds of site, which the next table has, so they are also 0 in a crystal that is fully ordered in that way
| T (K) | α at 2.91 Å (0.5) | α at 3.06 Å (0.5) | α at 3.10 Å (0.5) | α at 3.61 Å (0.5) | α at 4.31 Å (0.5) | Strongest wave | Far along a | Far along b | Far along c |
| --- | --- | --- | --- | --- | --- | --- | --- | --- | --- |
| 40000 | 0.000 | 0.005 | −0.002 | −0.003 | −0.003 | 0.011 | 0.02 | 0.02 | 0.02 |
| 16000 | −0.001 | −0.002 | −0.008 | −0.011 | −0.005 | 0.011 | 0.02 | 0.02 | 0.02 |
| 9000 | 0.004 | 0.000 | −0.018 | −0.017 | −0.005 | 0.011 | 0.02 | 0.02 | 0.02 |
| 6000 | 0.001 | 0.007 | −0.028 | −0.023 | −0.010 | 0.011 | 0.02 | 0.02 | 0.02 |
| 4000 | 0.005 | 0.008 | −0.044 | −0.029 | −0.018 | 0.011 | 0.02 | 0.02 | 0.02 |
| 3000 | 0.006 | 0.008 | −0.058 | −0.038 | −0.025 | 0.011 | 0.02 | 0.02 | 0.02 |
| 2400 | 0.009 | 0.008 | −0.069 | −0.050 | −0.025 | 0.011 | 0.02 | 0.02 | 0.02 |
| 2000 | 0.012 | 0.008 | −0.087 | −0.054 | −0.023 | 0.011 | 0.02 | 0.02 | 0.02 |
| 1700 | 0.011 | 0.006 | −0.095 | −0.056 | −0.027 | 0.011 | 0.02 | 0.02 | 0.02 |
| 1450 | 0.009 | 0.007 | −0.111 | −0.068 | −0.030 | 0.011 | 0.02 | 0.02 | 0.02 |
| 1200 | 0.012 | 0.003 | −0.131 | −0.072 | −0.026 | 0.012 | 0.02 | 0.02 | 0.02 |
| 1050 | 0.007 | −0.004 | −0.137 | −0.073 | −0.020 | 0.012 | 0.02 | 0.02 | 0.02 |
| 900 | 0.010 | −0.007 | −0.163 | −0.079 | −0.018 | 0.012 | 0.02 | 0.02 | 0.02 |
| 780 | 0.006 | −0.019 | −0.176 | −0.081 | −0.002 | 0.012 | 0.02 | 0.02 | 0.02 |
| 680 | −0.009 | −0.035 | −0.192 | −0.077 | 0.014 | 0.012 | 0.02 | 0.02 | 0.02 |
| 600 | −0.019 | −0.051 | −0.199 | −0.073 | 0.034 | 0.012 | 0.02 | 0.02 | 0.02 |
| 520 | −0.025 | −0.062 | −0.223 | −0.074 | 0.053 | 0.013 | 0.02 | 0.02 | 0.02 |
| 450 | −0.050 | −0.090 | −0.232 | −0.063 | 0.092 | 0.013 | 0.02 | 0.02 | 0.02 |
| 390 | −0.073 | −0.111 | −0.243 | −0.057 | 0.129 | 0.014 | 0.02 | 0.02 | 0.02 |
| 340 | −0.103 | −0.140 | −0.244 | −0.051 | 0.175 | 0.014 | 0.02 | 0.02 | 0.02 |
| 300 | −0.130 | −0.161 | −0.246 | −0.047 | 0.217 | 0.014 | 0.03 | 0.03 | 0.02 |
| 260 | −0.157 | −0.181 | −0.246 | −0.047 | 0.271 | 0.015 | 0.03 | 0.03 | 0.03 |
| 225 | −0.183 | −0.201 | −0.241 | −0.048 | 0.325 | 0.016 | 0.03 | 0.03 | 0.03 |
| 195 | −0.201 | −0.213 | −0.239 | −0.070 | 0.391 | 0.017 | 0.03 | 0.03 | 0.03 |
| 170 | −0.213 | −0.221 | −0.235 | −0.093 | 0.462 | 0.018 | 0.03 | 0.03 | 0.03 |
| 145 | −0.223 | −0.226 | −0.233 | −0.118 | 0.538 | 0.022 | 0.03 | 0.04 | 0.03 |
| 125 | −0.228 | −0.229 | −0.231 | −0.151 | 0.623 | 0.028 | 0.04 | 0.05 | 0.04 |
| 114 | −0.229 | −0.230 | −0.231 | −0.172 | 0.679 | 0.037 | 0.05 | 0.07 | 0.04 |
| 110 | −0.229 | −0.230 | −0.231 | −0.181 | 0.704 | 0.045 | 0.05 | 0.08 | 0.04 |
| 105 | −0.230 | −0.230 | −0.231 | −0.190 | 0.731 | 0.067 | 0.06 | 0.10 | 0.06 |
| 101 | −0.230 | −0.230 | −0.231 | −0.197 | 0.753 | 0.061 | 0.07 | 0.11 | 0.05 |
| 97 | −0.230 | −0.230 | −0.231 | −0.203 | 0.770 | 0.067 | 0.07 | 0.12 | 0.05 |
| 92 | −0.230 | −0.231 | −0.231 | −0.211 | 0.802 | 0.111 | 0.10 | 0.15 | 0.08 |
| 90 | −0.230 | −0.231 | −0.231 | −0.213 | 0.812 | 0.113 | 0.11 | 0.15 | 0.08 |
| 88 | −0.230 | −0.231 | −0.231 | −0.215 | 0.819 | 0.139 | 0.11 | 0.16 | 0.10 |
| 83 | −0.231 | −0.231 | −0.231 | −0.221 | 0.843 | 0.154 | 0.12 | 0.18 | 0.11 |
| 79 | −0.231 | −0.231 | −0.231 | −0.224 | 0.861 | 0.167 | 0.14 | 0.18 | 0.11 |
| 75 | −0.231 | −0.231 | −0.231 | −0.226 | 0.875 | 0.189 | 0.16 | 0.19 | 0.13 |
| 70 | −0.231 | −0.231 | −0.231 | −0.228 | 0.893 | 0.204 | 0.16 | 0.21 | 0.14 |
| 62 | −0.231 | −0.231 | −0.231 | −0.230 | 0.918 | 0.230 | 0.18 | 0.22 | 0.17 |
| 50 | −0.231 | −0.231 | −0.231 | −0.231 | 0.953 | 0.241 | 0.19 | 0.22 | 0.18 |
| 40 | −0.231 | −0.231 | −0.231 | −0.231 | 0.970 | 0.238 | 0.19 | 0.22 | 0.17 |

The three sizes side by side, as 4×4×4 / 6×6×4 / 12×6×6 cells, with about 1758 / 566 / 91 kept sweeps at each temperature. A larger box whose energy stays above a smaller one's may have fallen out of equilibrium, and its entropy is then too high
| T (K) | Energy (meV/atom) | Heat capacity (k per shared site) | Strongest wave of Li/Na/Cu |
| --- | --- | --- | --- |
| 40000 | 3.15 / 3.15 / 3.16 | 0.00 / 0.00 / 0.00 | 0.06 / 0.03 / 0.01 |
| 16000 | 3.10 / 3.10 / 3.11 | 0.00 / 0.00 / 0.00 | 0.06 / 0.03 / 0.01 |
| 9000 | 3.03 / 3.04 / 3.04 | 0.00 / 0.00 / 0.00 | 0.06 / 0.03 / 0.01 |
| 6000 | 2.96 / 2.97 / 2.97 | 0.00 / 0.00 / 0.00 | 0.06 / 0.03 / 0.01 |
| 4000 | 2.86 / 2.87 / 2.87 | 0.00 / 0.00 / 0.00 | 0.06 / 0.03 / 0.01 |
| 3000 | 2.76 / 2.77 / 2.77 | 0.01 / 0.01 / 0.01 | 0.06 / 0.03 / 0.01 |
| 2400 | 2.66 / 2.66 / 2.67 | 0.01 / 0.01 / 0.01 | 0.06 / 0.03 / 0.01 |
| 2000 | 2.56 / 2.56 / 2.57 | 0.02 / 0.02 / 0.02 | 0.06 / 0.03 / 0.01 |
| 1700 | 2.46 / 2.47 / 2.47 | 0.02 / 0.02 / 0.02 | 0.06 / 0.03 / 0.01 |
| 1450 | 2.35 / 2.35 / 2.36 | 0.03 / 0.03 / 0.03 | 0.06 / 0.03 / 0.01 |
| 1200 | 2.20 / 2.20 / 2.20 | 0.05 / 0.05 / 0.04 | 0.06 / 0.03 / 0.01 |
| 1050 | 2.07 / 2.08 / 2.08 | 0.06 / 0.06 / 0.06 | 0.06 / 0.03 / 0.01 |
| 900 | 1.92 / 1.93 / 1.93 | 0.07 / 0.07 / 0.07 | 0.06 / 0.03 / 0.01 |
| 780 | 1.76 / 1.77 / 1.78 | 0.09 / 0.09 / 0.09 | 0.06 / 0.03 / 0.01 |
| 680 | 1.61 / 1.62 / 1.62 | 0.11 / 0.11 / 0.11 | 0.06 / 0.03 / 0.01 |
| 600 | 1.46 / 1.47 / 1.48 | 0.13 / 0.12 / 0.12 | 0.06 / 0.03 / 0.01 |
| 520 | 1.29 / 1.30 / 1.31 | 0.15 / 0.15 / 0.15 | 0.07 / 0.03 / 0.01 |
| 450 | 1.12 / 1.13 / 1.14 | 0.16 / 0.16 / 0.17 | 0.07 / 0.03 / 0.01 |
| 390 | 0.97 / 0.97 / 0.98 | 0.17 / 0.17 / 0.16 | 0.07 / 0.04 / 0.01 |
| 340 | 0.83 / 0.84 / 0.84 | 0.18 / 0.18 / 0.17 | 0.07 / 0.04 / 0.01 |
| 300 | 0.72 / 0.72 / 0.73 | 0.17 / 0.17 / 0.18 | 0.07 / 0.04 / 0.01 |
| 260 | 0.62 / 0.62 / 0.62 | 0.16 / 0.17 / 0.15 | 0.07 / 0.04 / 0.01 |
| 225 | 0.52 / 0.53 / 0.53 | 0.16 / 0.16 / 0.16 | 0.07 / 0.04 / 0.02 |
| 195 | 0.45 / 0.45 / 0.45 | 0.16 / 0.16 / 0.16 | 0.08 / 0.04 / 0.02 |
| 170 | 0.39 / 0.38 / 0.38 | 0.16 / 0.16 / 0.17 | 0.08 / 0.04 / 0.02 |
| 145 | 0.33 / 0.31 / 0.32 | 0.17 / 0.20 / 0.18 | 0.08 / 0.05 / 0.02 |
| 125 | 0.27 / 0.25 / 0.25 | 0.20 / 0.22 / 0.20 | 0.09 / 0.06 / 0.03 |
| 114 | 0.24 / 0.20 / 0.21 | 0.20 / 0.26 / 0.24 | 0.09 / 0.08 / 0.04 |
| 110 | 0.22 / 0.19 / 0.19 | 0.21 / 0.26 / 0.24 | 0.09 / 0.09 / 0.05 |
| 105 | 0.20 / 0.16 / 0.17 | 0.24 / 0.26 / 0.27 | 0.10 / 0.10 / 0.07 |
| 101 | 0.19 / 0.15 / 0.15 | 0.23 / 0.24 / 0.25 | 0.10 / 0.12 / 0.06 |
| 97 | 0.17 / 0.13 / 0.14 | 0.26 / 0.23 / 0.23 | 0.10 / 0.12 / 0.07 |
| 92 | 0.15 / 0.12 / 0.11 | 0.30 / 0.22 / 0.21 | 0.11 / 0.14 / 0.11 |
| 90 | 0.13 / 0.11 / 0.11 | 0.36 / 0.21 / 0.20 | 0.12 / 0.15 / 0.11 |
| 88 | 0.13 / 0.10 / 0.10 | 0.32 / 0.21 / 0.20 | 0.12 / 0.15 / 0.14 |
| 83 | 0.11 / 0.09 / 0.08 | 0.32 / 0.18 / 0.19 | 0.13 / 0.17 / 0.15 |
| 79 | 0.07 / 0.07 / 0.07 | 0.33 / 0.17 / 0.16 | 0.17 / 0.18 / 0.17 |
| 75 | 0.05 / 0.06 / 0.06 | 0.28 / 0.17 / 0.15 | 0.20 / 0.18 / 0.19 |
| 70 | 0.03 / 0.05 / 0.05 | 0.23 / 0.15 / 0.14 | 0.21 / 0.20 / 0.20 |
| 62 | −0.01 / 0.03 / 0.03 | 0.16 / 0.14 / 0.12 | 0.27 / 0.21 / 0.23 |
| 50 | −0.03 / 0.01 / 0.00 | 0.11 / 0.13 / 0.10 | 0.29 / 0.22 / 0.24 |
| 40 | −0.04 / −0.02 / −0.01 | 0.12 / 0.13 / 0.10 | 0.29 / 0.23 / 0.24 |
